# Inelastic neutron scattering: Li4Fe2SnBr14, polymorph S327

The nominal charges in Li4Fe2SnBr14 are Li +1, Fe +3, Sn +4 and Br -1.

Inelastic neutron scattering of polymorph S327: peaks of a powder's coherent one-phonon spectrum at 20 K, from the learned potential's phonons, averaged over Q from 2 to 10 1/Å
A peak is a bin, 0.53 meV wide, that stands over three combined standard errors above the dip between it and any higher one. The search starts after the first bin that lies wholly above 0.1 THz, and at most the ten highest are listed.
| Energy (meV) | THz | S (fm² per meV and atom) | Standard error of S over ten batches of directions |
| --- | --- | --- | --- |
| 5.6 | 1.35 | 0.4268 | ±0.0103 |
| 10.4 | 2.51 | 0.2679 | ±0.0065 |
| 14.1 | 3.41 | 0.2282 | ±0.0048 |
| 18.4 | 4.45 | 0.0620 | ±0.0014 |
| 23.2 | 5.60 | 0.0725 | ±0.0013 |
| 25.3 | 6.12 | 0.0676 | ±0.0015 |
| 26.9 | 6.51 | 0.0217 | ±0.0006 |
| 34.4 | 8.31 | 0.0343 | ±0.0014 |
| 39.2 | 9.47 | 0.0512 | ±0.0010 |
| 40.2 | 9.73 | 0.0610 | ±0.0016 |

Limits and warnings
The bars cover the sampling alone. Incoherent scattering, absorption, scattering by several phonons and the modes' widths are left out, as is which Q and E an instrument can reach.
For these phonons DFT's structure of S327 was relaxed afresh in the learned potential, which changed it by −3.7% in volume and up to 0.55 Å in an atom's place. The phonons are those of the result, which can differ from the search's structure too.
In the learned potential S327 doesn't keep DFT's structure (P-1). Relaxed and then shaken, it falls by a further 3.2 meV per atom to a distorted one (P-1), and its phonons are those of that structure.
In S327 53% of the rms force at 600 K isn't harmonic, so its values at that temperature and above are rough.
For Li in S327 60% of the rms force isn't harmonic at 300 K, so that element's motion is rough from there.
No separate long-range electric term is added to the phonons, so the splitting of longitudinal from transverse optical modes is missing at Γ and rough near it.
The potential has no spins, and magnetic scattering is left out.

Wall time and hardware
The phonons, the pair distributions and the neutron spectra together, in the learned potential, for S327 (21 atoms in the cell): 8 s on one H100 and 20 CPU cores, both shared with up to five other calculations.


Relaxed in the learned potential, S327 has the same structure as S212, with no atom over 0.01 Å from its counterpart. So these
  values are that one structure's, and can't tell those polymorphs apart.